# A search for the first reaction for S227: MoXeO3

Its self-consistent runs, the preliminary ones and those for corrections included. Energies and band edges depend on the cutoff and k-points, and different programs and functionals share no zero
| Program | Functional | Cutoff (eV) | Cell | Å³/atom | k-points | Energy (eV) | Pressure (GPa) | Largest force (eV/Å) |
| --- | --- | --- | --- | --- | --- | --- | --- | --- |
| VASP | r2scan+rvv10 (spin) | 500 | Xe4 | 72.610 | 8 | −93.58586 |  | 0.0000 |
| VASP | r2scan+rvv10 | 600 | Xe4 | 57.810 | 4 | −93.69033 | −0.002 | 0.0000 |
| VASP | r2scan+rvv10 | 600 | Xe4 | 57.743 | 8 | −93.69119 | −0.000 | 0.0000 |
| VASP | r2scan+rvv10 | 600 | Xe4 | 57.743 | 16 | −93.69341 | −0.006 | 0.0000 |
| VASP | r2scan+rvv10 (spin) | 500 | Mo8O24 | 13.628 | 8 | −418.47208 |  | 0.2303 |
| VASP | r2scan+rvv10 | 600 | Mo8O24 | 12.760 | 5 | −418.72738 | 0.097 | 0.0213 |
| VASP | r2scan+rvv10 | 600 | Mo8O24 | 12.760 | 20 | −418.75493 | 0.045 | 0.0512 |
| VASP | r2scan+rvv10 (spin) | 500 | Xe2 | 71.312 | 8 | −46.79944 |  | 0.0000 |
| VASP | r2scan+rvv10 | 600 | Xe2 | 57.762 | 8 | −46.84561 | −0.001 | 0.0000 |
| VASP | r2scan+rvv10 | 600 | Xe2 | 57.739 | 8 | −46.84560 | 0.002 | 0.0000 |
| VASP | r2scan+rvv10 | 600 | Xe2 | 57.739 | 24 | −46.84673 | −0.006 | 0.0000 |
| VASP | r2scan+rvv10 (spin) | 500 | Mo4O12 | 13.665 | 10 | −209.17917 |  | 0.2299 |
| VASP | r2scan+rvv10 | 600 | Mo4O12 | 12.646 | 8 | −209.39444 | −0.119 | 0.0109 |
| VASP | r2scan+rvv10 | 600 | Mo4O12 | 12.620 | 8 | −209.39530 | 0.013 | 0.0112 |
| VASP | r2scan+rvv10 | 600 | Mo4O12 | 12.620 | 33 | −209.39897 | −0.002 | 0.0308 |
| VASP | r2scan+rvv10 (spin) | 500 | Mo4O12 | 12.693 | 10 | −208.95015 |  | 0.0631 |
| VASP | r2scan+rvv10 | 600 | Mo4O12 | 12.359 | 8 | −208.99247 | −0.015 | 0.0135 |
| VASP | r2scan+rvv10 | 600 | Mo4O12 | 12.359 | 32 | −209.00027 | −0.042 | 0.0364 |
| VASP | r2scan+rvv10 (spin) | 500 | Mg4O8 | 9.434 | 8 | −85.56784 |  | 0.1088 |
| VASP | r2scan+rvv10 | 600 | Mg4O8 | 9.289 | 6 | −85.58660 | 0.085 | 0.0065 |
| VASP | r2scan+rvv10 | 600 | Mg4O8 | 9.289 | 22 | −85.58614 | 0.089 | 0.0067 |
| VASP | r2scan+rvv10 (spin) | 500 | Mg1O1 | 9.263 | 16 | −15.89598 |  | 0.0000 |
| VASP | r2scan+rvv10 | 600 | Mg1O1 | 9.173 | 16 | −15.89379 | 0.041 | 0.0000 |
| VASP | r2scan+rvv10 | 600 | Mg1O1 | 9.173 | 47 | −15.89402 | 0.042 | 0.0000 |
| VASP | r2scan+rvv10 (spin) | 500 | Mg12O12 | 9.341 | 7 | −189.66485 |  | 0.0317 |
| VASP | r2scan+rvv10 | 600 | Mg12O12 | 9.227 | 6 | −189.64492 | 0.024 | 0.0032 |
| VASP | r2scan+rvv10 | 600 | Mg12O12 | 9.227 | 14 | −189.64770 | 0.016 | 0.0028 |
| VASP | r2scan+rvv10 (spin) | 500 | Mg8O8 | 9.372 | 8 | −126.07959 |  | 0.0653 |
| VASP | r2scan+rvv10 | 600 | Mg8O8 | 9.251 | 8 | −126.07333 | 0.035 | 0.0068 |
| VASP | r2scan+rvv10 | 600 | Mg8O8 | 9.251 | 21 | −126.07379 | 0.041 | 0.0067 |
| VASP | r2scan+rvv10 (spin) | 500 | Mg4Mo4O16 | 13.386 | 8 | −275.42894 |  | 0.1298 |
| VASP | r2scan+rvv10 | 600 | Mg4Mo4O16 | 13.185 | 6 | −275.48411 | 0.032 | 0.0246 |
| VASP | r2scan+rvv10 | 600 | Mg4Mo4O16 | 13.185 | 24 | −275.48417 | 0.026 | 0.0238 |
